# Phonons of CsSr2Cl5 in DFT: Cs2SrRhCl7

Calculated with VASP (r²SCAN+rVV10) and phonopy.

## The displacements

| Run | Atom | Displacement (Å) | Energy above the undisplaced cell (meV) | Restoring force over displacement (eV/Å²) | Electronic steps |
| --- | --- | --- | --- | --- | --- |
| 1 | Cl 1 | 0.0151 0.0131 −0.0000 | 0.65 | 3.140 | 9 |
| 2 | Cl 1 | −0.0151 0.0131 0.0000 | 0.60 | 3.379 | 9 |
| 3 | Cl 1 | −0.0001 0.0000 0.0200 | 0.45 | 1.985 | 9 |
| 4 | Cl 9 | 0.0151 0.0131 −0.0000 | 0.49 | 2.238 | 9 |
| 5 | Cl 9 | −0.0151 0.0131 0.0000 | 0.76 | 3.242 | 9 |
| 6 | Cl 9 | −0.0001 0.0000 0.0200 | 0.59 | 3.020 | 9 |
| 7 | Cl 17 | 0.0151 0.0131 −0.0000 | 0.46 | 2.562 | 9 |
| 8 | Cl 17 | −0.0151 0.0131 0.0000 | 0.84 | 3.448 | 9 |
| 9 | Cl 17 | −0.0001 0.0000 0.0200 | 0.75 | 3.190 | 9 |
| 10 | Cl 25 | 0.0151 0.0131 −0.0000 | 0.58 | 2.984 | 9 |
| 11 | Cl 25 | −0.0151 0.0131 0.0000 | 0.66 | 3.004 | 9 |
| 12 | Cl 25 | −0.0001 0.0000 0.0200 | 0.46 | 3.573 | 9 |
| 13 | Cl 33 | 0.0151 0.0131 −0.0000 | 0.64 | 3.237 | 9 |
| 14 | Cl 33 | −0.0151 0.0131 0.0000 | 0.85 | 4.386 | 9 |
| 15 | Cl 33 | −0.0001 0.0000 0.0200 | 0.39 | 3.168 | 9 |
| 16 | Sr 41 | 0.0151 0.0131 −0.0000 | 0.88 | 5.107 | 9 |
| 17 | Sr 41 | −0.0151 0.0131 0.0000 | 0.62 | 3.663 | 9 |
| 18 | Sr 41 | −0.0001 0.0000 0.0200 | 1.22 | 4.796 | 9 |
| 19 | Sr 49 | 0.0151 0.0131 −0.0000 | 1.11 | 5.561 | 9 |
| 20 | Sr 49 | −0.0151 0.0131 0.0000 | 1.07 | 4.876 | 9 |
| 21 | Sr 49 | −0.0001 0.0000 0.0200 | 0.95 | 4.648 | 9 |
| 22 | Cs 57 | 0.0151 0.0131 −0.0000 | 0.38 | 2.214 | 9 |
| 23 | Cs 57 | −0.0151 0.0131 0.0000 | 0.45 | 2.899 | 9 |
| 24 | Cs 57 | −0.0001 0.0000 0.0200 | 0.54 | 2.073 | 9 |
| 25 | Cl 1 | −0.0151 −0.0131 0.0000 | 0.61 | 3.135 | 9 |
| 26 | Cl 1 | 0.0151 −0.0131 −0.0000 | 0.73 | 3.302 | 9 |
| 27 | Cl 1 | 0.0001 0.0000 −0.0200 | 0.38 | 2.134 | 9 |
| 28 | Cl 9 | −0.0151 −0.0131 0.0000 | 0.39 | 2.177 | 9 |
| 29 | Cl 9 | 0.0151 −0.0131 −0.0000 | 0.54 | 3.229 | 9 |
| 30 | Cl 9 | 0.0001 0.0000 −0.0200 | 0.60 | 3.016 | 9 |
| 31 | Cl 17 | −0.0151 −0.0131 0.0000 | 0.56 | 2.537 | 9 |
| 32 | Cl 17 | 0.0151 −0.0131 −0.0000 | 0.57 | 3.586 | 9 |
| 33 | Cl 17 | 0.0001 0.0000 −0.0200 | 0.54 | 3.299 | 9 |
| 34 | Cl 25 | −0.0151 −0.0131 0.0000 | 0.63 | 3.053 | 9 |
| 35 | Cl 25 | 0.0151 −0.0131 −0.0000 | 0.55 | 3.050 | 9 |
| 36 | Cl 25 | 0.0001 0.0000 −0.0200 | 0.96 | 3.567 | 9 |
| 37 | Cl 33 | −0.0151 −0.0131 0.0000 | 0.63 | 3.093 | 9 |
| 38 | Cl 33 | 0.0151 −0.0131 −0.0000 | 0.89 | 4.291 | 9 |
| 39 | Cl 33 | 0.0001 0.0000 −0.0200 | 0.85 | 3.010 | 9 |
| 40 | Sr 41 | −0.0151 −0.0131 0.0000 | 1.16 | 5.077 | 9 |
| 41 | Sr 41 | 0.0151 −0.0131 −0.0000 | 0.85 | 3.658 | 9 |
| 42 | Sr 41 | 0.0001 0.0000 −0.0200 | 0.70 | 4.809 | 9 |
| 43 | Sr 49 | −0.0151 −0.0131 0.0000 | 1.12 | 5.561 | 9 |
| 44 | Sr 49 | 0.0151 −0.0131 −0.0000 | 0.88 | 4.874 | 9 |
| 45 | Sr 49 | 0.0001 0.0000 −0.0200 | 0.91 | 4.599 | 9 |
| 46 | Cs 57 | −0.0151 −0.0131 0.0000 | 0.51 | 2.246 | 9 |
| 47 | Cs 57 | 0.0151 −0.0131 −0.0000 | 0.71 | 2.912 | 9 |
| 48 | Cs 57 | 0.0001 0.0000 −0.0200 | 0.29 | 2.052 | 9 |

## The run that the report quotes

```
DAV:   3    -0.930766026175E+03   -0.55607E-02   -0.53159E-02   740   0.519E-01    0.143E+00
DAV:   4    -0.930767024638E+03   -0.99846E-03   -0.69636E-03   896   0.189E-01    0.539E-01
DAV:   5    -0.930767064521E+03   -0.39883E-04   -0.75428E-04   940   0.592E-02    0.214E-01
DAV:   6    -0.930767099237E+03   -0.34716E-04   -0.73581E-05   784   0.175E-02    0.566E-02
DAV:   7    -0.930767129257E+03   -0.30020E-04   -0.33982E-05   792   0.123E-02    0.252E-02
DAV:   8    -0.930767133887E+03   -0.46297E-05   -0.40685E-06   528   0.491E-03    0.564E-03
DAV:   9    -0.930767133003E+03    0.88433E-06   -0.23812E-06   480   0.385E-03
   1 F= -.93076713E+03 E0= -.93076713E+03  d E =-.202953E-32
```

```
  FREE ENERGIE OF THE ION-ELECTRON SYSTEM (eV)
  ---------------------------------------------------
  free  energy   TOTEN  =      -930.76713300 eV

  energy  without entropy=     -930.76713300  energy(sigma->0) =     -930.76713300
 POSITION                                       TOTAL-FORCE (eV/Angst)
 -----------------------------------------------------------------------------------
     -0.38568     10.55507     11.77124        -0.001029      0.001231     -0.002220
     -0.38568      2.59428     11.77124        -0.004563      0.001329     -0.002441
      0.31743      5.36651      0.91207         0.002019     -0.001175      0.004306
      0.31743     13.32730      0.91207         0.004039     -0.001356      0.003933
      0.28330      6.57467      7.25373         0.003866      0.001134      0.000908
      0.28330     14.53546      7.25373         0.002232      0.001133      0.000522
     -0.35156      9.34691      5.42959        -0.003718     -0.000890     -0.002265
     -0.35156      1.38612      5.42959        -0.002100     -0.000958     -0.002043
      2.64975      5.25973     10.33513         0.009276     -0.011025     -0.010965
      2.64975     13.22052     10.33513         0.001634     -0.006535     -0.000321
     -2.71800     10.66185      2.34819        -0.002018      0.006066      0.003716
     -2.71800      2.70106      2.34819        -0.001628      0.005916      0.000656
     -2.75213      9.24013      8.68984        -0.000779     -0.005301     -0.006097
      6.41324      9.24013      8.68843        -0.001790     -0.005918     -0.002222
      2.68388      6.68145      3.99347         0.001804      0.004370      0.002165
     -6.48149      6.68145      3.99488         0.001529      0.006550      0.001279
     -6.61636      9.44931      9.08411         0.006765     -0.001612     -0.013130
      2.54901      9.44931      9.08269         0.006043     -0.003684     -0.007098
      6.54811      6.47227      3.59921        -0.005890      0.002009      0.008352
     -2.61726      6.47227      3.60062        -0.005852      0.003963      0.006388
     -2.65139     13.42970      9.94228        -0.013457     -0.009240     -0.004700
     -2.65139      5.46891      9.94228        -0.005851     -0.004037      0.004538
      2.58313      2.49188      2.74103         0.006381      0.003970     -0.001222
      2.58313     10.45267      2.74103         0.005832      0.003582     -0.004305
     -6.53267      8.37216     12.64939         0.000552     -0.003480      0.014427
      2.63270      8.37216     12.64798         0.002096     -0.000712      0.013732
      6.46441      7.54942      0.03392        -0.002025      0.002881     -0.010729
     -2.70096      7.54942      0.03533        -0.001430      0.000094     -0.011280
     -2.73508     12.35255      6.37699         0.008141     -0.000582     -0.028635
     -2.73508      4.39176      6.37699        -0.001698     -0.001598     -0.012993
      2.66683      3.56903      6.30632        -0.011010      0.003096     -0.007377
      2.66683     11.52982      6.30632         0.001725      0.001482      0.012062
      4.17438      6.66723      7.59028        -0.000829      0.002237      0.005309
     -4.99098      6.66723      7.59169        -0.000799      0.001453      0.009976
     -4.24264      9.25435      5.09304        -0.000164      0.002861     -0.008137
      4.92273      9.25435      5.09162         0.000896     -0.001940     -0.011080
     -4.27677     10.64763     11.43470        -0.001239      0.004683     -0.023480
      4.88860     10.64763     11.43328         0.000589      0.001397     -0.012120
      4.20851      5.27395      1.24862        -0.000435      0.000235      0.016450
     -4.95685      5.27395      1.25003        -0.000582     -0.001188      0.012823
     -4.63183     11.71345      8.56844         0.003590      0.011904      0.083064
      4.53343     11.71345      8.58703         0.000868      0.009762     -0.011592
      4.56369      4.20813      4.09487        -0.000668     -0.007799     -0.003288
     -4.60168      4.20813      4.09629        -0.000792     -0.009570      0.012240
      4.52956      7.73306     10.43653        -0.000813      0.001358      0.016013
     -4.63581      7.73306     10.43795        -0.000811      0.017697      0.015965
     -4.59781      8.18852      2.24678         0.000817     -0.009397     -0.019053
      4.56755      8.18852      2.24537         0.000629     -0.009753     -0.016450
      2.27728      3.44532     12.59654         0.010536     -0.002348     -0.010560
      2.27728     11.40611     12.59654         0.001981     -0.003791     -0.001485
     -2.34553     12.47626      0.08677        -0.008806      0.000064     -0.007732
     -2.34553      4.51547      0.08677        -0.002117      0.003985     -0.000066
      6.78570      7.42571      6.42702        -0.000708      0.002521      0.002367
     -2.37966      7.42571      6.42843        -0.001768     -0.005532      0.002810
     -6.85396      8.49587      6.25630        -0.000333     -0.004256      0.001130
      2.31141      8.49587      6.25488         0.001554      0.005616     -0.000771
     -0.13092     11.45690      8.45065        -0.001612      0.007377     -0.002521
     -0.13092      3.49611      8.45065        -0.002537      0.007658     -0.002749
      0.06266      4.46468      4.23266         0.000134     -0.006815      0.004162
      0.06266     12.42547      4.23266         0.003932     -0.007579      0.004400
      0.02853      7.47650     10.57432         0.003107      0.006673      0.006689
      0.02853     15.43729     10.57432         0.001477      0.007189      0.006136
     -0.09679      8.44508      2.10899        -0.002261     -0.007676     -0.007627
     -0.09679      0.48429      2.10899        -0.001937     -0.007730     -0.007762
 -----------------------------------------------------------------------------------
    total drift:                               -0.000051      0.000080      0.000030
```

## Frequencies at the wave vectors that the supercell holds, in THz

(0.500, 0.500, 0.000): 1.20 1.20 1.40 1.40 1.49 1.49 1.50 1.50 1.58 1.58 1.61 1.61 1.91 1.91 2.07 2.07 2.13 2.13 2.21 2.21 2.23 2.23 2.33 2.33 2.62 2.62 2.69 2.69 2.83 2.83 2.89 2.89 2.99 2.99 3.14 3.14 3.23 3.23 3.26 3.26 3.41 3.41 3.57 3.57 3.65 3.65 3.79 3.79 4.00 4.00 4.08 4.08 4.15 4.15 4.36 4.36 4.43 4.43 4.51 4.51 4.64 4.64 4.75 4.75 4.77 4.77 4.83 4.83 4.91 4.91 5.05 5.05 5.17 5.17 5.43 5.43 5.50 5.50 5.65 5.65 5.66 5.66 5.89 5.89 5.96 5.96 6.11 6.11 6.19 6.19 6.27 6.27 6.46 6.46 6.59 6.59

Further known sources of error: the phonons' missing dipole–dipole term.
